# A shear to the peak of the stress for S2: HfMo3F22

Its self-consistent runs, the preliminary ones and those for corrections included. Energies and band edges depend on the cutoff and k-points, and different programs and functionals share no zero. A gap that is reported also takes in k-points off these meshes
| Program | Functional | Cutoff (eV) | Cell | Å³/atom | k-points | Energy (eV) | Band edges on its mesh (eV) | Pressure (GPa) | Largest force (eV/Å) |
| --- | --- | --- | --- | --- | --- | --- | --- | --- | --- |
| Our DFT code | r2scan+rvv10 | 500 | Hf2Mo6F44 | 13.597 | 10 | −96894.46709 | 0.4279 4.5937 | −0.000 | 0.0020 |
| Our DFT code | r2scan+rvv10 | 500 | Hf2Mo6F44 | 13.597 | 31 | −96894.46713 | 0.4293 4.5937 | 0.000 | 0.0019 |
| Our DFT code | r2scan+rvv10 | 500 | Hf2Mo6F44 | 13.597 | 14 | −96894.46452 | 0.4261 4.5942 | 0.012 | 0.0018 |
| Our DFT code | r2scan+rvv10 | 500 | Hf2Mo6F44 | 13.733 | 14 | −96894.45871 | 0.3123 4.4880 | −0.133 | 0.0009 |
| Our DFT code | r2scan+rvv10 | 500 | Hf2Mo6F44 | 13.733 | 14 | −96894.45920 | 0.3028 4.4916 | −0.135 | 0.0008 |
| Our DFT code | r2scan+rvv10 | 500 | Hf2Mo6F44 | 13.733 | 14 | −96894.45839 | 0.3111 4.4800 | −0.131 | 0.0011 |
| Our DFT code | r2scan+rvv10 | 500 | Hf2Mo6F44 | 13.597 | 14 | −96894.46253 | 0.4266 4.5936 | 0.013 | 0.0019 |
| Our DFT code | r2scan+rvv10 | 500 | Hf2Mo6F44 | 13.597 | 14 | −96894.46301 | 0.4258 4.5941 | 0.014 | 0.0009 |
| Our DFT code | r2scan+rvv10 | 500 | Hf2Mo6F44 | 13.608 | 14 | −96894.46456 | 0.4152 4.5847 | −0.002 | 0.0004 |
| Our DFT code | r2scan+rvv10 | 500 | Hf2Mo6F44 | 13.643 | 14 | −96894.42972 | 0.3760 4.5590 | 0.023 | 0.0013 |
| Our DFT code | r2scan+rvv10 | 500 | Hf2Mo6F44 | 13.660 | 14 | −96894.43017 | 0.3610 4.5429 | 0.002 | 0.0014 |
| Our DFT code | r2scan+rvv10 | 500 | Hf2Mo6F44 | 13.729 | 14 | −96894.35747 | 0.2908 4.4889 | 0.039 | 0.0008 |
| Our DFT code | r2scan+rvv10 | 500 | Hf2Mo6F44 | 13.762 | 14 | −96894.35787 | 0.2614 4.4618 | 0.002 | 0.0007 |
| Our DFT code | r2scan+rvv10 | 500 | Hf2Mo6F44 | 13.764 | 14 | −96894.35793 | 0.2600 4.4600 | 0.002 | 0.0010 |
| Our DFT code | r2scan+rvv10 | 500 | Hf2Mo6F44 | 13.867 | 14 | −96894.30485 | 0.1649 4.3713 | −0.041 | 0.0005 |
| Our DFT code | r2scan+rvv10 | 500 | Hf2Mo6F44 | 13.837 | 14 | −96894.30714 | 0.1912 4.3973 | −0.015 | 0.0020 |
| Our DFT code | r2scan+rvv10 | 500 | Hf2Mo6F44 | 13.818 | 14 | −96894.30720 | 0.2068 4.4127 | 0.003 | 0.0022 |
| Our DFT code | r2scan+rvv10 | 500 | Hf2Mo6F44 | 13.713 | 14 | −96894.39464 | 0.3101 4.5012 | 0.001 | 0.0009 |
| Our DFT code | r2scan+rvv10 | 500 | Hf2Mo6F44 | 13.816 | 14 | −96894.32671 | 0.2105 4.4195 | −0.012 | 0.0022 |
| Our DFT code | r2scan+rvv10 | 500 | Hf2Mo6F44 | 13.804 | 14 | −96894.32693 | 0.2201 4.4293 | −0.002 | 0.0028 |
| Our DFT code | r2scan+rvv10 | 500 | Hf2Mo6F44 | 13.803 | 14 | −96894.32705 | 0.2213 4.4303 | −0.001 | 0.0014 |
| Our DFT code | r2scan+rvv10 | 500 | Hf2Mo6F44 | 13.686 | 14 | −96894.41299 | 0.3354 4.5223 | 0.001 | 0.0014 |
| Our DFT code | r2scan+rvv10 | 500 | Hf2Mo6F44 | 13.738 | 14 | −96894.37600 | 0.2848 4.4806 | 0.001 | 0.0008 |
